# Phonons of Ca2GeO4 in DFT: Ca9Ge4Kr5O27

Calculated with VASP (r²SCAN+rVV10) and phonopy.

## The displacements

| Run | Atom | Displacement (Å) | Energy above the undisplaced cell (meV) | Restoring force over displacement (eV/Å²) | Electronic steps |
| --- | --- | --- | --- | --- | --- |
| 1 | O 1 | 0.0000 0.0158 0.0123 | 1.86 | 8.440 | 10 |
| 2 | O 1 | 0.0200 0.0000 0.0000 | 5.03 | 24.920 | 10 |
| 3 | O 3 | 0.0000 0.0158 0.0123 | 4.35 | 21.462 | 10 |
| 4 | O 3 | 0.0000 −0.0158 0.0123 | 2.39 | 11.279 | 10 |
| 5 | O 3 | 0.0200 0.0000 0.0000 | 2.21 | 10.201 | 10 |
| 6 | O 7 | 0.0000 0.0158 0.0123 | 3.23 | 15.504 | 10 |
| 7 | O 7 | 0.0200 0.0000 0.0000 | 1.32 | 5.953 | 13 |
| 8 | Ca 33 | 0.0000 0.0158 0.0123 | 1.69 | 7.490 | 10 |
| 9 | Ca 33 | 0.0200 0.0000 0.0000 | 2.20 | 10.435 | 10 |
| 10 | Ca 41 | 0.0000 0.0158 0.0123 | 2.92 | 13.725 | 40 |
| 11 | Ca 41 | 0.0000 −0.0158 0.0123 | 2.01 | 9.179 | 10 |
| 12 | Ca 41 | 0.0200 0.0000 0.0000 | 1.51 | 6.636 | 11 |
| 13 | Ge 49 | 0.0000 0.0158 0.0123 | 7.52 | 36.686 | 10 |
| 14 | Ge 49 | 0.0200 0.0000 0.0000 | 6.80 | 32.786 | 11 |
| 15 | O 1 | 0.0000 −0.0158 −0.0123 | 1.96 | 8.908 | 10 |
| 16 | O 1 | −0.0200 0.0000 0.0000 | 4.75 | 23.254 | 10 |
| 17 | O 3 | 0.0000 −0.0158 −0.0123 | 4.22 | 19.645 | 10 |
| 18 | O 3 | 0.0000 0.0158 −0.0123 | 2.44 | 11.102 | 10 |
| 19 | O 3 | −0.0200 0.0000 0.0000 | 2.28 | 10.428 | 12 |
| 20 | O 7 | 0.0000 −0.0158 −0.0123 | 3.29 | 15.349 | 11 |
| 21 | O 7 | −0.0200 0.0000 0.0000 | 1.24 | 6.065 | 10 |
| 22 | Ca 33 | 0.0000 −0.0158 −0.0123 | 1.62 | 7.298 | 10 |
| 23 | Ca 33 | −0.0200 0.0000 0.0000 | 2.12 | 10.380 | 9 |
| 24 | Ge 49 | 0.0000 −0.0158 −0.0123 | 7.74 | 38.129 | 10 |
| 25 | Ge 49 | −0.0200 0.0000 0.0000 | 5.99 | 30.127 | 10 |
| 26 | Ca 41 | 0.0000 −0.0158 −0.0123 | 2.93 | 13.725 | 40 |
| 27 | Ca 41 | 0.0000 0.0158 −0.0123 | 2.01 | 9.177 | 11 |
| 28 | Ca 41 | −0.0200 0.0000 0.0000 | 1.51 | 6.637 | 14 |

## The run that the report quotes

```
DAV:   5    -0.638272893154E+03    0.85439E-03   -0.14931E-02  6088   0.524E-01    0.162E-01
DAV:   6    -0.638273050375E+03   -0.15722E-03   -0.23503E-03  5912   0.261E-01    0.121E-01
DAV:   7    -0.638273069737E+03   -0.19362E-04   -0.16263E-04  6120   0.633E-02    0.117E-01
DAV:   8    -0.638273076882E+03   -0.71453E-05   -0.36805E-05  5480   0.352E-02    0.482E-02
DAV:   9    -0.638273079929E+03   -0.30471E-05   -0.14992E-05  4064   0.196E-02    0.127E-02
DAV:  10    -0.638273077079E+03    0.28508E-05   -0.32322E-06  2784   0.149E-02    0.718E-03
DAV:  11    -0.638273075646E+03    0.14322E-05   -0.11958E-06  2640   0.685E-03
   1 F= -.63827308E+03 E0= -.63827308E+03  d E =-.256630E-33
```

```
  FREE ENERGIE OF THE ION-ELECTRON SYSTEM (eV)
  ---------------------------------------------------
  free  energy   TOTEN  =      -638.27307565 eV

  energy  without entropy=     -638.27307565  energy(sigma->0) =     -638.27307565
 POSITION                                       TOTAL-FORCE (eV/Angst)
 -----------------------------------------------------------------------------------
     10.79986      1.68710      1.50040        -0.008289      0.000514      0.001424
     10.79986      1.68710      6.73102        -0.008289     -0.000514      0.001424
      1.86081      0.28813      1.47652        -0.005296      0.005517      0.009373
      1.86081      0.28813      6.70714        -0.004179      0.002685      0.001346
      7.52664      0.28813      1.13878        -0.003037     -0.010006     -0.011575
      7.52664      0.28813      6.36940         0.001196      0.002116     -0.002044
     10.28136     -1.68710      6.46297        -0.007445     -0.000000      0.005698
     10.28136      5.06129      6.46297        -0.010708     -0.000000      0.002753
      5.13403     -5.06129      6.34552         0.012234      0.002073      0.001432
      5.13403      1.68710      6.34552         0.012234     -0.002073      0.001432
      3.80503     -0.28813      9.32244         0.126488     -0.105246      0.058240
      3.80503     -0.28813      4.09183         0.004347     -0.004922      0.003282
      9.47086     -0.28813      8.98470        -0.012425     -0.002267     -0.001541
      9.47086     -0.28813      3.75409        -0.004337     -0.000774     -0.004722
      1.05031      1.68710      3.99826        -0.002693     -0.001100     -0.003937
      1.05031     -5.06129      3.99826        -0.002693      0.001100     -0.003937
      1.86081     -3.66232      6.70714        -0.004179     -0.002685      0.001346
      1.86081      3.08606      6.70714        -0.005296     -0.005517      0.009373
      6.71614      1.68710      3.84766         0.006212      0.007252      0.005771
      6.71614      1.68710      9.07827         0.006212     -0.007252      0.005771
      0.53181     -1.68710      8.96083        -0.016048     -0.000000     -0.004409
      0.53181     -1.68710      3.73021        -0.003579     -0.000000     -0.002664
      7.52664     -3.66232      6.36940         0.001196     -0.002116     -0.002044
      7.52664      3.08606      6.36940        -0.003037      0.010006     -0.011575
      9.47086      3.66232      3.75409        -0.012425      0.002267     -0.001541
      9.47086     -3.08606      3.75409        -0.004337      0.000774     -0.004722
      6.19764      5.06129      4.11571         0.320826     -0.000000     -0.111377
      6.19764     -1.68710      4.11571         0.005433     -0.000000      0.001440
      3.80503      3.66232      4.09183         0.126488      0.105246      0.058240
      3.80503     -3.08606      4.09183         0.004347      0.004922      0.003282
      4.61552     -1.68710      6.61357         0.010672     -0.000000     -0.003161
      4.61552     -1.68710      1.38295         0.058093     -0.000000      0.003455
      8.83352      1.68710      2.66088         0.005733     -0.000819     -0.001746
      8.83352      1.68710      7.89150         0.005733      0.000819     -0.001746
      2.49815     -1.68710      7.80035         0.026533      0.000000      0.042621
      2.49815     -1.68710      2.56973         0.003264      0.000000     -0.015118
      8.16398     -1.68710      5.27619         0.004881     -0.000000     -0.005497
      8.16398      5.06129      5.27619         0.048240     -0.000000      0.012693
      3.16769      1.68710      5.18504        -0.002802      0.017742     -0.003866
      3.16769     -5.06129      5.18504        -0.002802     -0.017742     -0.003866
      0.00000      0.00000      0.00000         0.011789     -0.000058     -0.000107
      0.00000      0.00000      5.23061         0.005414      0.002019      0.001038
      5.66583      3.37419      2.61531        -0.025033     -0.030346     -0.027412
      5.66583     -3.37419      2.61531        -0.008593     -0.001809      0.009811
      5.66583      0.00000      7.84592        -0.025033      0.030346     -0.027412
      5.66583      0.00000      2.61531        -0.008593      0.001809      0.009811
      0.00000      3.37419      5.23061         0.011789      0.000058     -0.000107
      0.00000     -3.37419      5.23061         0.005414     -0.002019      0.001038
      4.59546      5.06129      4.86590        -0.666682     -0.000000      0.003919
      4.57546     -1.68710      4.86590        -0.016740     -0.000000     -0.002171
      1.09038      1.68710      2.25060         0.020625     -0.000795     -0.000521
      1.09038      1.68710      7.48121         0.020625      0.000795     -0.000521
      6.75621     -5.06129      5.59532         0.002994      0.013422      0.001675
      6.75621      1.68710      5.59532         0.002994     -0.013422      0.001675
     10.24129     -1.68710      8.21063         0.007051     -0.000000     -0.002059
     10.24129     -1.68710      2.98002        -0.004485     -0.000000      0.002035
 -----------------------------------------------------------------------------------
    total drift:                               -0.006811      0.000000      0.001647
```

## Frequencies at the wave vectors that the supercell holds, in THz

(0.500, 0.500, 0.000): 3.04 3.04 3.13 3.13 3.62 3.62 3.83 3.83 4.18 4.18 4.29 4.29 4.88 4.88 4.97 4.97 5.10 5.10 5.64 5.64 5.87 5.87 6.53 6.53 6.77 6.77 7.18 7.18 7.31 7.31 7.35 7.35 7.69 7.69 8.32 8.32 8.60 8.60 8.71 8.71 9.00 9.00 9.43 9.43 9.52 9.52 9.86 9.86 10.98 10.98 11.46 11.46 11.69 11.69 11.76 11.76 11.84 11.84 11.89 11.89 12.75 12.75 12.83 12.83 14.20 14.20 14.64 14.64 20.05 20.05 20.49 20.49 21.13 21.13 21.14 21.14 22.07 22.07 22.16 22.16 23.36 23.36 23.54 23.54
